# Powder patterns and thermal motion: NaCr3Cl8O, polymorph S39

DFT here is VASP in r²SCAN+rVV10.

The nominal charges in NaCr3Cl8O are Na +1, Cr +3, Cl -1 and O -2.

Conventional cell of polymorph S39 in DFT, without thermal expansion
| Space group | a (Å) | b | c | α (°) | β | γ |
| --- | --- | --- | --- | --- | --- | --- |
| P1 | 5.853 | 6.712 | 14.825 | 84.2 | 89.4 | 68.1 |

Its highest X-ray peaks from 2θ = 3.1° to 70°, simulated for a wavelength of 1.5406 Å and lines 0.12° wide, each given by the reflection that adds the most at its top, and how far the learned potential's own cell would shift that
| h k l | d (Å) | 2θ (°) | Peak's height (highest = 100) | Shift in 2θ (°) |
| --- | --- | --- | --- | --- |
| 0 1 1 | 5.936 | 14.91 | 100 | −0.07 |
| 2 0 −1 | 2.683 | 33.37 | 43 | 0.00 |
| 1 1 5 | 2.626 | 34.11 | 57 | 0.04 |
| 1 2 −3 | 2.611 | 34.32 | 47 | 0.02 |
| −2 1 2 | 2.145 | 42.09 | 20 | −0.07 |
| 1 2 6 | 2.058 | 43.97 | 20 | −0.05 |

Mean square displacements in S39 at 300 K, in the learned potential (Å²)
| O | Na | Cl | Cr |
| --- | --- | --- | --- |
| 0.0136 | 0.0283 | 0.0158 | 0.0116 |

Limits and warnings
Texture, absorption, anomalous scattering and diffuse scattering are left out.
No thermal expansion could be calculated for S39, so its cell is the static one, and a warm sample's lines would shift.
The neutron pattern is the nuclei's alone, with no magnetic lines.
For Na in S39 57% of the rms force isn't harmonic at 600 K, so that element's motion is rough from there.
No separate long-range electric term is added to the phonons, so the splitting of longitudinal from transverse optical modes is missing at Γ and rough near it.
